# Adsorption by DFT for S1: AgB3PbF12

Its self-consistent runs, the preliminary ones and those for corrections included. Energies and band edges depend on the cutoff and k-points, and different programs and functionals share no zero. A gap that is reported also takes in k-points off these meshes
| Program | Functional | Cutoff (eV) | Cell | Å³/atom | k-points | Energy (eV) | Band edges on its mesh (eV) | Pressure (GPa) | Largest force (eV/Å) |
| --- | --- | --- | --- | --- | --- | --- | --- | --- | --- |
| Our DFT code | r2scan+rvv10 | 500 | Ag2Pb2B6F24 | 12.585 | 10 | −59429.87118 | 2.7195 7.1171 | −0.163 | 0.0809 |
| Our DFT code | r2scan+rvv10 | 500 | Ag2Pb2B6F24 | 12.587 | 10 | −59429.87269 | 2.7180 7.1152 | 0.001 | 0.0020 |
| Our DFT code | r2scan+rvv10 | 500 | Ag2Pb2B6F24 | 12.587 | 32 | −59429.87293 | 2.7178 7.1158 | 0.001 | 0.0019 |
| Our DFT code | r2scan+rvv10 | 500 | F24B6Pb2Ag2 | 35.462 | 4 | −59427.12507 | −3.9424 0.3315 | −0.087 | 0.0155 |
| Our DFT code | r2scan+rvv10 (spin) | 500 | F24B6Pb2Ag2H1 | 34.449 | 4 | −59441.71842 | −3.8258 −3.0503 | −0.173 | 0.6130 |
| Our DFT code | r2scan+rvv10 (spin) | 500 | F24B6Pb2Ag2H1 | 34.449 | 4 | −59440.21553 |  | 0.312 | 0.7846 |
| Our DFT code | r2scan+rvv10 (spin) | 500 | F24B6Pb2Ag2H1 | 34.449 | 4 | −59440.42172 |  | 0.330 | 0.6229 |
| Our DFT code | r2scan+rvv10 (spin) | 500 | F24B6Pb2Ag2H1 | 34.449 | 4 | −59441.83992 | −3.5320 −2.7496 | −0.230 | 0.6329 |
| Our DFT code | r2scan+rvv10 (spin) | 500 | F24B6Pb2Ag2H1 | 34.449 | 4 | −59440.86909 |  | −0.053 | 0.7284 |
| Our DFT code | r2scan+rvv10 (spin) | 500 | F24B6Pb2Ag2H1 | 34.449 | 4 | −59440.90874 | −0.5182 0.0365 | −0.074 | 1.0471 |
| Our DFT code | r2scan+rvv10 (spin) | 500 | F24B6Pb2Ag2H1 | 34.449 | 4 | −59441.83174 | −3.8076 −3.0816 | −0.282 | 0.7629 |
| Our DFT code | r2scan+rvv10 (spin) | 500 | F24B6Pb2Ag2H1 | 34.449 | 4 | −59441.89538 | −3.6249 −2.8746 | −0.235 | 0.7644 |
| Our DFT code | r2scan+rvv10 (spin) | 500 | F24B6Pb2Ag2H1 | 34.449 | 4 | −59441.83601 | −3.8772 −3.1374 | −0.350 | 0.7215 |
| Our DFT code | r2scan+rvv10 (spin) | 500 | F24B6Pb2Ag2H1 | 34.449 | 4 | −59441.89535 | −3.6365 −2.8882 | −0.229 | 0.7622 |
| Our DFT code | r2scan+rvv10 | 500 | H2 | 975.000 | 1 | −31.80144 | −10.7585 0.1427 | 0.000 | 0.0074 |
